# A search for the first reaction for S4: CuBPbBr7

Its self-consistent runs, the preliminary ones and those for corrections included. Energies and band edges depend on the program, functional, cutoff and k-points. VASP's pressures are less well converged than its energies
| Program | Functional | Cutoff (eV) | Cell | Å³/atom | k-points | Energy (eV) | Pressure (GPa) | Largest force (eV/Å) |
| --- | --- | --- | --- | --- | --- | --- | --- | --- |
| VASP | r2scan+rvv10 (spin) | 500 | B2Br6 | 32.005 | 6 | −97.48827 |  | 0.0225 |
| VASP | r2scan+rvv10 | 600 | B2Br6 | 29.882 | 6 | −97.52401 | 0.000 | 0.0007 |
| VASP | r2scan+rvv10 | 600 | B2Br6 | 29.882 | 15 | −97.52440 | 0.015 | 0.0006 |
| VASP | r2scan+rvv10 (spin) | 500 | Cu1Br2 | 26.132 | 21 | −37.89992 |  | 0.0207 |
| VASP | r2scan+rvv10 (spin) | 600 | Cu1Br2 | 25.217 | 21 | −37.93072 | −0.018 | 0.0063 |
| VASP | r2scan+rvv10 (spin) | 600 | Cu1Br2 | 25.121 | 21 | −37.93105 | 0.012 | 0.0013 |
| VASP | r2scan+rvv10 (spin) | 600 | Cu1Br2 | 25.121 | 117 | −37.93084 | 0.037 | 0.0017 |
| VASP | r2scan+rvv10 | 500 | Cu1Br2 | 25.121 | 36 | −37.80992 |  | 0.0083 |
| VASP | r2scan+rvv10 (spin) | 500 | Cu1Br2 | 25.121 | 36 | −37.93491 |  | 0.0014 |
| VASP | r2scan+rvv10 (spin) | 500 | Cu2Br4 | 25.121 | 34 | −75.84621 |  | 0.0132 |
| VASP | r2scan+rvv10 (spin) | 500 | Cu1Br2 | 25.121 | 41 | −37.93496 |  | 0.0012 |
| VASP | r2scan+rvv10 (spin) | 500 | Cu2Br4 | 25.121 | 21 | −75.87162 |  | 0.0099 |
| VASP | r2scan+rvv10 (spin) | 500 | Cu2Br4 | 25.121 | 28 | −75.88803 |  | 0.0115 |
| VASP | r2scan+rvv10 (spin) | 500 | Cu1Br2 | 25.121 | 50 | −37.93508 |  | 0.0010 |
| VASP | r2scan+rvv10 (spin) | 500 | Cu2Br4 | 25.121 | 37 | −75.85666 |  | 0.0205 |
| VASP | r2scan+rvv10 (spin) | 500 | Cu1Br2 | 25.121 | 46 | −37.93512 |  | 0.0007 |
| VASP | r2scan+rvv10 (spin) | 600 | Cu2Br4 | 25.121 | 50 | −75.88122 | −0.039 | 0.0109 |
| VASP | r2scan+rvv10 (spin) | 500 | Cu1Br2 | 26.132 | 57 | −37.90015 |  | 0.0210 |
| VASP | r2scan+rvv10 (spin) | 500 | Cu2Br4 | 26.132 | 34 | −75.85753 |  | 0.0291 |
| VASP | r2scan+rvv10 (spin) | 500 | Cu1Br2 | 26.132 | 60 | −37.90014 |  | 0.0207 |
| VASP | r2scan+rvv10 (spin) | 600 | Cu2Br4 | 24.938 | 13 | −75.88659 | −0.019 | 0.0042 |
| VASP | r2scan+rvv10 (spin) | 600 | Cu2Br4 | 24.889 | 17 | −75.88864 | 0.011 | 0.0015 |
| VASP | r2scan+rvv10 (spin) | 600 | Cu2Br4 | 24.889 | 43 | −75.88855 | 0.021 | 0.0007 |
| VASP | r2scan+rvv10 (spin) | 500 | Pb4Br8 | 31.817 | 8 | −339.42451 |  | 0.0451 |
| VASP | r2scan+rvv10 | 600 | Pb4Br8 | 30.312 | 6 | −339.47095 | 0.033 | 0.0109 |
| VASP | r2scan+rvv10 | 600 | Pb4Br8 | 30.312 | 18 | −339.50761 | −0.004 | 0.0193 |
| VASP | r2scan+rvv10 (spin) | 500 | Br4Cu3 | 24.373 | 6 | −86.81515 |  | 0.0419 |
| VASP | r2scan+rvv10 | 600 | Br4Cu3 | 23.673 | 8 | −86.79821 | 0.002 | 0.0011 |
| VASP | r2scan+rvv10 (spin) | 500 | Br4Cu3 | 23.673 | 10 | −86.76819 |  | 0.0186 |
| VASP | r2scan+rvv10 | 500 | Br4Cu3 | 23.673 | 10 | −86.76499 |  | 0.0056 |
| VASP | r2scan+rvv10 (spin) | 500 | Br4Cu3 | 23.673 | 18 | −86.76785 |  | 0.0176 |
| VASP | r2scan+rvv10 (spin) | 500 | Br8Cu6 | 23.673 | 13 | −173.54582 |  | 0.0093 |
| VASP | r2scan+rvv10 | 500 | Br4Cu3 | 23.673 | 14 | −86.76822 |  | 0.0040 |
| VASP | r2scan+rvv10 (spin) | 600 | Br4Cu3 | 23.673 | 20 | −86.77556 | 0.049 | 0.0066 |
| VASP | r2scan+rvv10 (spin) | 600 | Br4Cu3 | 23.673 | 20 | −86.77556 | 0.066 | 0.0067 |
| VASP | r2scan+rvv10 (spin) | 500 | Cu4Br4 | 26.969 | 8 | −97.07537 |  | 0.1746 |
| VASP | r2scan+rvv10 | 600 | Cu4Br4 | 24.221 | 8 | −97.15136 | 0.021 | 0.0049 |
| VASP | r2scan+rvv10 | 600 | Cu4Br4 | 24.198 | 8 | −97.15178 | 0.096 | 0.0040 |
| VASP | r2scan+rvv10 | 600 | Cu4Br4 | 24.198 | 34 | −97.15342 | −0.070 | 0.0049 |
| VASP | r2scan+rvv10 | 600 | Cu4Br4 | 24.198 | 24 | −97.15331 | −0.047 | 0.0048 |
| VASP | r2scan+rvv10 (spin) | 500 | Br3Cu2 | 25.634 | 15 | −62.24833 |  | 0.0645 |
| VASP | r2scan+rvv10 | 600 | Br3Cu2 | 24.327 | 19 | −62.25637 | 0.004 | 0.0127 |
| VASP | r2scan+rvv10 (spin) | 500 | Br3Cu2 | 24.327 | 26 | −62.25831 |  | 0.0200 |
| VASP | r2scan+rvv10 | 500 | Br3Cu2 | 24.327 | 26 | −62.24745 |  | 0.0160 |
| VASP | r2scan+rvv10 (spin) | 500 | Br3Cu2 | 24.327 | 26 | −62.24745 |  | 0.0159 |
| VASP | r2scan+rvv10 (spin) | 500 | Br6Cu4 | 24.327 | 24 | −124.51772 |  | 0.0254 |
| VASP | r2scan+rvv10 | 500 | Br3Cu2 | 24.327 | 30 | −62.25777 |  | 0.0250 |
| VASP | r2scan+rvv10 (spin) | 600 | Br3Cu2 | 24.327 | 77 | −62.25594 | 0.061 | 0.0241 |
